# A shear to the peak of the stress for S2: SbWS4F

Its self-consistent runs, the preliminary ones and those for corrections included. Energies and band edges depend on the cutoff and k-points, and different programs and functionals share no zero. A gap that is reported also takes in k-points off these meshes
| Program | Functional | Cutoff (eV) | Cell | Å³/atom | k-points | Energy (eV) | Band edges on its mesh (eV) | Pressure (GPa) | Largest force (eV/Å) |
| --- | --- | --- | --- | --- | --- | --- | --- | --- | --- |
| Our DFT code | r2scan+rvv10 | 500 | W6Sb6S24F6 | 21.677 | 7 | −127952.15935 | 6.5908 8.3623 | 0.000 | 0.0025 |
| Our DFT code | r2scan+rvv10 | 500 | W6Sb6S24F6 | 21.677 | 26 | −127952.15863 | 6.6005 8.3624 | −0.000 | 0.0085 |
| Our DFT code | r2scan+rvv10 | 500 | W6Sb6S24F6 | 21.677 | 11 | −127952.14677 | 6.5832 8.3645 | 0.025 | 0.0014 |
| Our DFT code | r2scan+rvv10 | 500 | W6Sb6S24F6 | 21.894 | 11 | −127952.11632 | 6.4577 8.1554 | −0.464 | 0.0022 |
| Our DFT code | r2scan+rvv10 | 500 | W6Sb6S24F6 | 21.894 | 11 | −127952.11626 | 6.4610 8.1616 | −0.467 | 0.0013 |
| Our DFT code | r2scan+rvv10 | 500 | W6Sb6S24F6 | 21.894 | 11 | −127952.13992 | 6.4498 8.2430 | −0.097 | 0.0024 |
| Our DFT code | r2scan+rvv10 | 500 | W6Sb6S24F6 | 21.677 | 11 | −127952.13694 | 6.5804 8.3671 | 0.004 | 0.0022 |
| Our DFT code | r2scan+rvv10 | 500 | W6Sb6S24F6 | 21.677 | 11 | −127952.14508 | 6.5795 8.3644 | 0.022 | 0.0009 |
| Our DFT code | r2scan+rvv10 | 500 | W6Sb6S24F6 | 21.688 | 11 | −127952.14685 | 6.5772 8.3544 | −0.002 | 0.0020 |
| Our DFT code | r2scan+rvv10 | 500 | W6Sb6S24F6 | 21.720 | 11 | −127952.11627 | 6.5635 8.3249 | −0.072 | 0.0013 |
| Our DFT code | r2scan+rvv10 | 500 | W6Sb6S24F6 | 21.727 | 11 | −127952.11768 | 6.5568 8.3365 | −0.002 | 0.0013 |
| Our DFT code | r2scan+rvv10 | 500 | W6Sb6S24F6 | 21.721 | 11 | −127952.11769 | 6.5613 8.3397 | 0.003 | 0.0021 |
| Our DFT code | r2scan+rvv10 | 500 | W6Sb6S24F6 | 21.723 | 11 | −127952.11769 | 6.5602 8.3382 | −0.001 | 0.0021 |
| Our DFT code | r2scan+rvv10 | 500 | W6Sb6S24F6 | 21.769 | 11 | −127952.09098 | 6.5397 8.3119 | 0.037 | 0.0167 |
| Our DFT code | r2scan+rvv10 | 500 | W6Sb6S24F6 | 21.769 | 11 | −127952.09127 | 6.5385 8.3113 | 0.034 | 0.0018 |
| Our DFT code | r2scan+rvv10 | 500 | W6Sb6S24F6 | 21.803 | 11 | −127952.09187 | 6.5183 8.2850 | −0.013 | 0.0017 |
| Our DFT code | r2scan+rvv10 | 500 | W6Sb6S24F6 | 21.804 | 11 | −127952.09204 | 6.5172 8.2823 | −0.020 | 0.0014 |
| Our DFT code | r2scan+rvv10 | 500 | W6Sb6S24F6 | 21.792 | 11 | −127952.09218 | 6.5260 8.2906 | −0.006 | 0.0016 |
| Our DFT code | r2scan+rvv10 | 500 | W6Sb6S24F6 | 21.787 | 11 | −127952.09218 | 6.5293 8.2941 | 0.000 | 0.0022 |
| Our DFT code | r2scan+rvv10 | 500 | W6Sb6S24F6 | 21.705 | 11 | −127952.13640 | 6.5644 8.3472 | −0.003 | 0.0026 |
| Our DFT code | r2scan+rvv10 | 500 | W6Sb6S24F6 | 21.698 | 11 | −127952.13641 | 6.5697 8.3507 | 0.000 | 0.0024 |
| Our DFT code | r2scan+rvv10 | 500 | W6Sb6S24F6 | 21.746 | 11 | −127952.08364 | 6.5632 8.3254 | 0.006 | 0.0012 |
| Our DFT code | r2scan+rvv10 | 500 | W6Sb6S24F6 | 21.766 | 11 | −127952.08371 | 6.5497 8.3151 | 0.000 | 0.0010 |
| Our DFT code | r2scan+rvv10 | 500 | W6Sb6S24F6 | 21.745 | 11 | −127952.10158 | 6.5539 8.3269 | −0.001 | 0.0018 |
| Our DFT code | r2scan+rvv10 | 500 | W6Sb6S24F6 | 21.789 | 11 | −127952.07965 | 6.5336 8.2990 | 0.022 | 0.0019 |
| Our DFT code | r2scan+rvv10 | 500 | W6Sb6S24F6 | 21.796 | 11 | −127952.07985 | 6.5298 8.2887 | −0.006 | 0.0015 |
| Our DFT code | r2scan+rvv10 | 500 | W6Sb6S24F6 | 21.796 | 11 | −127952.07987 | 6.5296 8.2886 | −0.006 | 0.0014 |
| Our DFT code | r2scan+rvv10 | 500 | W6Sb6S24F6 | 21.792 | 11 | −127952.07991 | 6.5321 8.2916 | −0.000 | 0.0016 |
